# Phonons of Y3Po in DFT: Y2Ta2Po

Calculated with VASP (r²SCAN+rVV10) and phonopy.

## The displacements

| Run | Atom | Displacement (Å) | Energy above the undisplaced cell (meV) | Restoring force over displacement (eV/Å²) | Electronic steps |
| --- | --- | --- | --- | --- | --- |
| 1 | Y 1 | −0.0092 0.0094 −0.0151 | 0.84 | 3.891 | 13 |
| 2 | Y 13 | −0.0092 0.0094 −0.0151 | 1.28 | 5.904 | 12 |
| 3 | Y 13 | 0.0000 0.0200 0.0000 | 0.83 | 5.473 | 13 |
| 4 | Po 37 | −0.0092 0.0094 −0.0151 | 1.55 | 6.389 | 17 |
| 5 | Y 1 | 0.0092 −0.0094 0.0151 | 0.72 | 3.923 | 13 |
| 6 | Y 13 | 0.0092 −0.0094 0.0151 | 1.06 | 5.759 | 12 |
| 7 | Y 13 | −0.0000 −0.0200 0.0000 | 1.37 | 5.487 | 12 |
| 8 | Po 37 | 0.0092 −0.0094 0.0151 | 1.02 | 6.407 | 15 |

## The run that the report quotes

```
DAV:   6    -0.145761166707E+04    0.14947E-02   -0.16453E-02 11904   0.425E-01    0.307E-01
DAV:   7    -0.145761148640E+04    0.18067E-03   -0.30253E-03 11784   0.194E-01    0.114E-01
DAV:   8    -0.145761154077E+04   -0.54363E-04   -0.73806E-04 11896   0.822E-02    0.588E-02
DAV:   9    -0.145761155728E+04   -0.16517E-04   -0.13987E-04 12776   0.412E-02    0.292E-02
DAV:  10    -0.145761156395E+04   -0.66635E-05   -0.34862E-05 11120   0.239E-02    0.199E-02
DAV:  11    -0.145761156551E+04   -0.15638E-05   -0.82904E-06  7728   0.113E-02    0.151E-02
DAV:  12    -0.145761156685E+04   -0.13382E-05   -0.14159E-06  4816   0.654E-03
   1 F= -.14576116E+04 E0= -.14574874E+04  d E =-.248418E+00
```

```
  FREE ENERGIE OF THE ION-ELECTRON SYSTEM (eV)
  ---------------------------------------------------
  free  energy   TOTEN  =     -1457.61156685 eV

  energy  without entropy=    -1457.36314898  energy(sigma->0) =    -1457.48735791
 POSITION                                       TOTAL-FORCE (eV/Angst)
 -----------------------------------------------------------------------------------
     -4.02538      5.47221     -2.48650        -0.000000     -0.004183     -0.003424
     -8.05076      5.47221     -2.48650         0.001381     -0.005317      0.001176
    -12.07614      5.47221     -2.48650        -0.001381     -0.005317      0.001176
     -6.03807     11.63172     -2.48650         0.000118     -0.010459     -0.003424
    -10.06345     11.63172     -2.48650         0.000000     -0.005042      0.001062
     -2.01269     11.63172     -2.48650        -0.000118     -0.010459     -0.003424
    -14.08883     13.00632     -7.45950         0.000358      0.004820      0.000120
     -6.03807     13.00632     -7.45950        -0.000358      0.004820      0.000120
    -10.06345     13.00632     -7.45950        -0.000000      0.003545     -0.000961
    -16.10152      6.84681     -7.45950         0.000000      0.005115      0.000284
     -8.05076      6.84681     -7.45950        -0.000072      0.001657      0.003352
    -12.07614      6.84681     -7.45950         0.000072      0.001657      0.003352
     -4.02538      1.62751     -0.36925         0.000000      0.131379      0.000609
     -8.05076      1.64751     -0.36925        -0.001180      0.020261      0.008353
    -12.07614      1.64751     -0.36925         0.001180      0.020261      0.008353
     -6.03807      7.80702     -0.36925         0.001658      0.020565      0.009115
    -10.06345      7.80702     -0.36925         0.000000      0.021175      0.009104
     -2.01269      7.80702     -0.36925        -0.001658      0.020565      0.009115
    -14.08883     16.83101     -9.57675         0.002078     -0.020040     -0.008980
     -6.03807     16.83101     -9.57675        -0.002078     -0.020040     -0.008980
    -10.06345     16.83101     -9.57675        -0.000000     -0.058590     -0.004024
    -16.10152     10.67150     -9.57675        -0.000000     -0.021144     -0.008658
     -8.05076     10.67150     -9.57675        -0.005641     -0.037402     -0.011462
    -12.07614     10.67150     -9.57675         0.005641     -0.037402     -0.011462
    -14.08883      4.51199     -5.34224        -0.000385     -0.022126      0.009473
     -6.03807      4.51199     -5.34224         0.000385     -0.022126      0.009473
    -10.06345      4.51199     -5.34224         0.000000     -0.021654      0.010109
     -4.02538     10.67150     -5.34224         0.000000     -0.021383      0.008037
     -8.05076     10.67150     -5.34224         0.000827     -0.021787      0.008685
    -12.07614     10.67150     -5.34224        -0.000827     -0.021787      0.008685
     -4.02538     13.96653     -4.60375        -0.000000      0.021763     -0.009960
     -8.05076     13.96653     -4.60375        -0.000097      0.022628     -0.009683
    -12.07614     13.96653     -4.60375         0.000097      0.022628     -0.009683
     -6.03807      7.80702     -4.60375         0.000329      0.021188     -0.009035
    -10.06345      7.80702     -4.60375        -0.000000      0.022810     -0.008479
    -14.08883      7.80702     -4.60375        -0.000329      0.021188     -0.009035
     -2.01269      2.91079     -2.48650        -0.010377     -0.041975      0.012822
     -6.03807      2.91079     -2.48650         0.010377     -0.041975      0.012822
    -10.06345      2.91079     -2.48650        -0.000000     -0.036097      0.000362
     -4.02538      9.07030     -2.48650        -0.000000     -0.037255     -0.001264
     -8.05076      9.07030     -2.48650        -0.000420     -0.036056      0.000492
    -12.07614      9.07030     -2.48650         0.000420     -0.036056      0.000492
    -16.10152     15.56773     -7.45950         0.000000      0.035980     -0.000609
     -8.05076     15.56773     -7.45950         0.000416      0.035711      0.001049
    -12.07614     15.56773     -7.45950        -0.000416      0.035711      0.001049
     -6.03807      9.40822     -7.45950         0.000062      0.036028     -0.000250
    -10.06345      9.40822     -7.45950        -0.000000      0.028189     -0.015796
    -14.08883      9.40822     -7.45950        -0.000062      0.036028     -0.000250
 -----------------------------------------------------------------------------------
    total drift:                               -0.000002      0.000315     -0.000182
```

## Frequencies at the wave vectors that the supercell holds, in THz

(0.000, 0.500, 0.500): 1.25 1.25 1.72 1.72 1.80 1.80 2.73 2.73 3.00 3.00 3.39 3.39 3.44 3.44 3.68 3.68 4.11 4.11 4.31 4.31 4.36 4.36 4.66 4.66

(0.333, 0.167, 0.500): 1.53 1.53 1.85 1.85 2.29 2.29 2.70 2.70 2.87 2.87 3.04 3.04 3.37 3.37 3.80 3.80 4.20 4.20 4.31 4.31 4.58 4.58 4.88 4.88

(0.333, −0.333, 0.000): 1.62 1.68 1.85 1.87 2.16 2.18 2.51 2.63 3.16 3.25 3.37 3.41 3.56 3.69 3.74 3.92 3.99 4.03 4.22 4.39 4.40 4.56 4.58 4.70

Further known sources of error: the electrons' incomplete convergence.
